# Charges and bonding: K7Na7Tl7Ag7Hg8O18, polymorph S17

Calculated with VASP (r²SCAN+rVV10, r²SCAN and HSE06).

The nominal charges in K7Na7Tl7Ag7Hg8O18 are K +1, Na +1, Tl +1, Ag +1, Hg +1 and O -2.

Charges and bonding of K7Na7Tl7Ag7Hg8O18 in polymorph S17
Structure: S17 (P1), 54 atoms
Method: Bader basins of the density in r²SCAN with rVV10, by critic2

Bader charges (e) and basin volumes (Å³), as each element's mean (± is the change with lighter settings and to HSE06, and at least 0.01)
K: +0.81 ± 0.01, nominal charge +1, volume 19.7, sites from +0.80 to +0.82
Na: +0.84 ± 0.01, nominal charge +1, volume 8.7, sites from +0.83 to +0.86
Tl: +0.68 ± 0.03, nominal charge +1, volume 26.5, sites from +0.51 to +0.83
Ag: +0.20 ± 0.01, nominal charge +1, volume 20.8, sites from +0.12 to +0.28
Hg: +0.41 ± 0.03, nominal charge +1, volume 26.3, sites from -0.10 to +0.76
O: -1.17 ± 0.02, nominal charge -2, volume 16.4, sites from -1.28 to -1.06
Nominal charges are assumed with the formula, for every polymorph alike, and need not be this structure's oxidation states

Hirshfeld charges (e), as each element's mean
K +0.22, Na +0.16, Tl +0.24, Ag +0.15, Hg +0.32, O -0.44

Least density on the line between neighbours (e/Å³), as a mean, with their mean distance and the ELF there
Hg–O: 0.86 at 2.02 Å, ELF 0.30
Tl–O: 0.45 at 2.31 Å, ELF 0.19
Ag–O: 0.43 at 2.26 Å, ELF 0.13
Tl–Ag: 0.24 at 2.94 Å, ELF 0.19
Ag–Hg: 0.24 at 2.90 Å, ELF 0.16
Ag–Ag: 0.22 at 2.88 Å, ELF 0.14
Hg–Hg: 0.21 at 3.01 Å, ELF 0.15
Na–O: 0.16 at 2.30 Å, ELF 0.03

Range of the smooth density's electrostatic energy at the nuclei, among each element's sites (eV; not core levels: no exchange, correlation or one-centre terms)
K 0.47, Na 0.92, Tl 0.48, Ag 0.55, Hg 0.95, O 1.57

Wall time and hardware
Rough PBE steps, only to start the orbitals (for the charges), in VASP at 600 eV, 54 atoms of S17 (P1), 8 k-points, 360 bands: 1072 s on 16 CPU cores (AMD EPYC)
r²SCAN+rVV10, self-consistent (for the charges), in VASP at 600 eV, 54 atoms of S17 (P1), 8 k-points, 360 bands: 1068 s on 16 CPU cores (AMD EPYC)
r²SCAN+rVV10, ELF of converged orbitals (for the charges), in VASP at 600 eV, 54 atoms of S17 (P1), 8 k-points, 360 bands: 27 s on 16 CPU cores (AMD EPYC)
Rough PBE steps, only to start the orbitals (for the charges' error bars), in VASP at 500 eV, 54 atoms of S17 (P1), 1 k-point, 360 bands: 105 s on 16 CPU cores (AMD EPYC)
r²SCAN, self-consistent (for the charges' error bars), in VASP at 500 eV, 54 atoms of S17 (P1), 1 k-point, 360 bands: 112 s on 16 CPU cores (AMD EPYC)
HSE06, self-consistent from converged r²SCAN orbitals (for the charges' error bars), in VASP at 500 eV, 54 atoms of S17 (P1), 1 k-point, 336 bands: 714 s on 16 CPU cores (AMD EPYC)
Bader basins in critic2, 54 atoms of S17 (P1), grid 150×192×192: 23.1 s with 16 CPU threads (AMD EPYC)
Hirshfeld charges in critic2, 54 atoms of S17 (P1), grid 150×192×192: 66.9 s with 16 CPU threads (AMD EPYC)
